# More states and competing phases in DFT: Mg5Zn8Sn5O4F28

DFT here is VASP in r²SCAN+rVV10.

ZnSnOF2, as DFT relaxed it:
Pca21; a 9.885, b 5.348, c 5.407, α 90.0, β 90.0, γ 90.0
Zn 4a 0.641 0.447 0.242
Sn 4a 0.873 0.044 0.277
O 4a 0.265 0.750 0.006
F 4a 0.203 0.205 0.211
F 4a 0.477 0.544 0.431
Zn has 5 O/F at 1.96–2.06 Å; Sn has 3 O/F at 2.12–2.18 Å.

The relaxation of ZnSnOF2 on the coarser k-mesh, printed by the script:
step   energy/eV  volume/Å³  force/(eV/Å)  pressure/GPa  cycles
   1   -219.1884    291.401        0.3768         0.596      15
   2  -219.20066    285.587        0.2542         1.331      18
   3  -219.21199    285.391        0.1026        -0.004      18
   4  -219.22574    289.525        0.1156        -0.634      15
   5  -219.23461    286.425        0.0412         0.312      18
   6  -219.23596    286.428         0.025        -0.011      17
   7  -219.23711     286.16        0.0134         -0.03      17
   8  -219.23691    285.694        0.0341        -0.014      18
   9   -219.2375    285.835        0.0032         0.009      15

VASP's OSZICAR for ZnSnOF2, on the final 5×4×3 k-mesh:
       N       E                     dE             d eps       ncg     rms          rms(c)
DAV:   1    -0.219356088352E+03   -0.21936E+03   -0.39987E+00  8224   0.264E+01    0.283E+00
DAV:   2    -0.219217654757E+03    0.13843E+00   -0.71672E-01  8640   0.158E+01    0.999E-01
DAV:   3    -0.219231054262E+03   -0.13400E-01   -0.17776E-01  8640   0.493E+00    0.726E-01
DAV:   4    -0.219235468489E+03   -0.44142E-02   -0.25563E-02  8352   0.255E+00    0.588E-01
DAV:   5    -0.219237852196E+03   -0.23837E-02   -0.92197E-03  7008   0.279E+00    0.236E-01
DAV:   6    -0.219237706616E+03    0.14558E-03   -0.85719E-03  8432   0.138E+00    0.626E-02
DAV:   7    -0.219237660689E+03    0.45926E-04   -0.81876E-04  7056   0.681E-01    0.259E-02
DAV:   8    -0.219237597417E+03    0.63272E-04   -0.86657E-04  8208   0.261E-01    0.182E-02
DAV:   9    -0.219237534916E+03    0.62502E-04   -0.10366E-04  6896   0.120E-01    0.681E-03
DAV:  10    -0.219237508524E+03    0.26391E-04   -0.13425E-05  3952   0.778E-02    0.277E-03
DAV:  11    -0.219237499144E+03    0.93804E-05   -0.48083E-06  3160   0.694E-02    0.244E-03
DAV:  12    -0.219237503742E+03   -0.45987E-05   -0.27308E-06  3048   0.392E-02
   1 F= -.21923750E+03 E0= -.21923750E+03  d E =-.423250E-21

Zn2SnOF4, as DFT relaxed it:
P1; a 5.627, b 6.640, c 6.812, α 64.8, β 66.8, γ 76.3
Zn 0.480 0.504 0.478
Zn 0.231 0.024 0.544
Zn 0.818 0.911 0.384
Zn 0.522 0.959 0.966
Sn 0.882 0.390 0.772
Sn 0.119 0.519 0.180
O 0.229 0.342 0.488
O 0.795 0.594 0.456
F 0.521 0.904 0.687
F 0.149 0.897 0.124
F 0.172 0.732 0.569
F 0.594 0.637 0.126
F 0.901 0.021 0.818
F 0.933 0.172 0.370
F 0.534 0.032 0.240
F 0.475 0.289 0.810
Zn has 5 or 6 O/F at 1.93–2.23 Å; Sn has 4 O/F at 2.18–2.43 Å.

The relaxation of Zn2SnOF4 on the coarser k-mesh, printed by the script:
step   energy/eV  volume/Å³  force/(eV/Å)  pressure/GPa  cycles
   1  -153.15719    212.464        0.3229         0.491      16
   2  -153.15058    208.235        0.3229         1.715      15
   3  -153.17562    210.982        0.0901         0.112      18
   4   -153.1739    211.002        0.1321         -0.11      16
   5  -153.17811    210.865        0.0153         0.097      13

VASP's OSZICAR for Zn2SnOF4, on the final 5×4×4 k-mesh:
       N       E                     dE             d eps       ncg     rms          rms(c)
DAV:   1    -0.153176564800E+03   -0.15318E+03   -0.41152E+00 15672   0.236E+01    0.159E+00
DAV:   2    -0.153158277550E+03    0.18287E-01   -0.30910E-01 12432   0.178E+01    0.778E-01
DAV:   3    -0.153175838837E+03   -0.17561E-01   -0.16014E-01 15792   0.652E+00    0.435E-01
DAV:   4    -0.153178194640E+03   -0.23558E-02   -0.14779E-02 15792   0.188E+00    0.287E-01
DAV:   5    -0.153178331032E+03   -0.13639E-03   -0.76569E-03 15384   0.111E+00    0.767E-02
DAV:   6    -0.153178425754E+03   -0.94721E-04   -0.88732E-04 13488   0.954E-01    0.349E-02
DAV:   7    -0.153178408552E+03    0.17202E-04   -0.44239E-04 15120   0.224E-01    0.248E-02
DAV:   8    -0.153178373260E+03    0.35292E-04   -0.55069E-05 11448   0.149E-01    0.934E-03
DAV:   9    -0.153178332039E+03    0.41220E-04   -0.37909E-05 10432   0.130E-01    0.668E-03
DAV:  10    -0.153178327709E+03    0.43300E-05   -0.90935E-06  6632   0.781E-02
   1 F= -.15317833E+03 E0= -.15317833E+03  d E =-.971450E-30

Zn3SnOF6, as DFT relaxed it:
P21; a 7.378, b 4.892, c 7.882, α 90.0, β 103.2, γ 90.0
Zn 2a 0.170 0.277 0.585
Zn 2a 0.372 0.730 0.403
Zn 2a 0.953 0.773 0.837
Sn 2a 0.465 0.655 0.849
O 2a 0.420 0.482 0.598
F 2a 0.295 0.482 0.200
F 2a 0.963 0.024 0.610
F 2a 0.191 0.037 0.370
F 2a 0.117 0.012 0.998
F 2a 0.341 0.995 0.719
F 2a 0.833 0.032 0.206
Zn has 4 or 6 O/F at 1.93–2.19 Å; Sn has 3 O/F at 2.06–2.22 Å.

The relaxation of Zn3SnOF6 on the coarser k-mesh, printed by the script:
step   energy/eV  volume/Å³  force/(eV/Å)  pressure/GPa  cycles
   1  -196.74479    280.315        0.4486          0.52      15
   2  -196.75058     274.74        0.4218         1.576      16
   3  -196.77509    277.196        0.0569        -0.137      15
   4  -196.77858     276.96        0.0249         0.044      16

VASP's OSZICAR for Zn3SnOF6, on the final 5×3×3 k-mesh:
       N       E                     dE             d eps       ncg     rms          rms(c)
DAV:   1    -0.196887229845E+03   -0.19689E+03   -0.39919E+00  7680   0.248E+01    0.251E+00
DAV:   2    -0.196764633812E+03    0.12260E+00   -0.52277E-01  6448   0.197E+01    0.108E+00
DAV:   3    -0.196761470175E+03    0.31636E-02   -0.18295E-01  5920   0.122E+01    0.539E-01
DAV:   4    -0.196766532088E+03   -0.50619E-02   -0.72880E-02  5624   0.707E+00    0.381E-01
DAV:   5    -0.196768792098E+03   -0.22600E-02   -0.41013E-02  6080   0.494E+00    0.196E-01
DAV:   6    -0.196773917500E+03   -0.51254E-02   -0.62549E-02  7584   0.229E+00    0.777E-02
DAV:   7    -0.196774234429E+03   -0.31693E-03   -0.26010E-03  6952   0.588E-01    0.605E-02
DAV:   8    -0.196774247085E+03   -0.12655E-04   -0.33545E-04  5928   0.617E-01    0.304E-02
DAV:   9    -0.196774267685E+03   -0.20600E-04   -0.26453E-04  7000   0.259E-01    0.138E-02
DAV:  10    -0.196774243374E+03    0.24311E-04   -0.38953E-05  4368   0.323E-01    0.462E-03
DAV:  11    -0.196774234555E+03    0.88191E-05   -0.23904E-05  3832   0.850E-02    0.439E-03
DAV:  12    -0.196774217076E+03    0.17479E-04   -0.96905E-06  2936   0.917E-02    0.136E-03
DAV:  13    -0.196774210381E+03    0.66950E-05   -0.56369E-06  2640   0.373E-02    0.953E-04
DAV:  14    -0.196774211933E+03   -0.15520E-05   -0.39100E-06  2640   0.427E-02
   1 F= -.19677421E+03 E0= -.19677421E+03  d E =-.198634E-15

MgZnSnOF4, as DFT relaxed it:
Pca21; a 5.481, b 4.772, c 15.427, α 90.0, β 90.0, γ 90.0
Mg 4a 0.071 0.760 0.227
Zn 4a 0.415 0.714 0.389
Sn 4a 0.570 0.758 0.030
O 4a 0.671 0.517 0.458
F 4a 0.592 0.055 0.348
F 4a 0.105 0.567 0.116
F 4a 0.294 0.039 0.184
F 4a 0.354 0.537 0.276
Mg has 6 F at 1.91–2.06 Å; Zn has 5 O/F at 1.97–2.18 Å; Sn has 3 O/F at 2.05–2.17 Å.

The relaxation of MgZnSnOF4 on the coarser k-mesh, printed by the script:
step   energy/eV  volume/Å³  force/(eV/Å)  pressure/GPa  cycles
   1  -303.61678    406.492        0.4297          0.43      12
   2  -303.60771    398.414        0.4215         1.924      16
   3  -303.65975    403.541        0.0232         0.039      16

VASP's OSZICAR for MgZnSnOF4, on the final 5×4×2 k-mesh:
       N       E                     dE             d eps       ncg     rms          rms(c)
DAV:   1    -0.303953699898E+03   -0.30395E+03   -0.59045E+00 11512   0.324E+01    0.388E+00
DAV:   2    -0.303653251631E+03    0.30045E+00   -0.12320E+00 11568   0.168E+01    0.128E+00
DAV:   3    -0.303657925152E+03   -0.46735E-02   -0.41428E-01 10864   0.800E+00    0.767E-01
DAV:   4    -0.303659073126E+03   -0.11480E-02   -0.52730E-02  9048   0.601E+00    0.570E-01
DAV:   5    -0.303664228301E+03   -0.51552E-02   -0.53096E-02 10800   0.184E+00    0.236E-01
DAV:   6    -0.303664613719E+03   -0.38542E-03   -0.57401E-03  9712   0.158E+00    0.922E-02
DAV:   7    -0.303665147091E+03   -0.53337E-03   -0.66910E-03 11688   0.441E-01    0.805E-02
DAV:   8    -0.303665131912E+03    0.15179E-04   -0.50028E-04  9880   0.280E-01    0.555E-02
DAV:   9    -0.303664958506E+03    0.17341E-03   -0.31464E-04  8792   0.266E-01    0.165E-02
DAV:  10    -0.303664959134E+03   -0.62795E-06   -0.66778E-05  7144   0.106E-01
   1 F= -.30366496E+03 E0= -.30366496E+03  d E =-.507661E-13

Mg2ZnSnOF6, as DFT relaxed it:
Ima2; a 7.055, b 7.083, c 10.889, α 90.0, β 90.0, γ 90.0
Mg 4a 0.500 0.500 0.003
Mg 4b 0.750 0.766 0.248
Zn 4b 0.250 0.709 0.201
Sn 4a 0.500 0.500 0.444
O 4b 0.250 0.515 0.322
F 8c 0.543 0.687 0.139
F 4b 0.750 0.027 0.197
F 4b 0.250 0.603 0.020
F 8c 0.554 0.808 0.377
Mg has 6 O/F at 1.92–2.14 Å; Zn has 3 O/F at 1.87–2.10 Å; Sn has 4 O/F at 2.21–2.33 Å.

The relaxation of Mg2ZnSnOF6 on the coarser k-mesh, printed by the script:
step   energy/eV  volume/Å³  force/(eV/Å)  pressure/GPa  cycles
   1  -193.82983    273.285        0.1961         0.068      13
   2  -193.81462    267.855        0.1979         1.641      14
   3  -193.84427    272.061        0.0209        -0.059      14

VASP's OSZICAR for Mg2ZnSnOF6, on the final 4×4×4 k-mesh:
       N       E                     dE             d eps       ncg     rms          rms(c)
DAV:   1    -0.193866124390E+03   -0.19387E+03   -0.33134E+00  7552   0.263E+01    0.165E+00
DAV:   2    -0.193838731092E+03    0.27393E-01   -0.34853E-01  7776   0.699E+00    0.731E-01
DAV:   3    -0.193845222897E+03   -0.64918E-02   -0.70908E-02  7712   0.246E+00    0.520E-01
DAV:   4    -0.193847848015E+03   -0.26251E-02   -0.91478E-03  7736   0.918E-01    0.317E-01
DAV:   5    -0.193848262517E+03   -0.41450E-03   -0.45364E-03  7584   0.721E-01    0.470E-02
DAV:   6    -0.193848219798E+03    0.42718E-04   -0.69943E-04  7656   0.354E-01    0.254E-02
DAV:   7    -0.193848120083E+03    0.99715E-04   -0.12616E-04  5440   0.106E-01    0.128E-02
DAV:   8    -0.193848072436E+03    0.47647E-04   -0.46410E-05  5408   0.754E-02    0.466E-03
DAV:   9    -0.193848048713E+03    0.23723E-04   -0.36405E-06  3184   0.477E-02    0.272E-03
DAV:  10    -0.193848045027E+03    0.36862E-05   -0.28911E-06  3024   0.362E-02
   1 F= -.19384805E+03 E0= -.19384805E+03  d E =-.109571E-30

Sn2O3, as DFT relaxed it:
R-3; a 5.318, b 5.318, c 20.632, α 90.0, β 90.0, γ 120.0
Sn 6c 0.333 0.667 0.059
Sn 6c 0.000 0.000 0.167
O 18f 0.332 0.013 0.113
Sn has 3 or 6 O at 2.06–2.15 Å.

The relaxation of Sn2O3 on the coarser k-mesh, printed by the script:
step   energy/eV  volume/Å³  force/(eV/Å)  pressure/GPa  cycles
   1  -148.50051    168.477        0.0737        -0.598      14
   2  -148.49561    165.118        0.0758         0.217      12
   3   -148.5071     168.41        0.0175         0.108      12

VASP's OSZICAR for Sn2O3, on the final 5×6×4 k-mesh:
       N       E                     dE             d eps       ncg     rms          rms(c)
DAV:   1    -0.148750799110E+03   -0.14875E+03   -0.32284E+00 14528   0.527E+01    0.428E+00
DAV:   2    -0.148479997442E+03    0.27080E+00   -0.98136E-01 14992   0.414E+01    0.759E-01
DAV:   3    -0.148503114195E+03   -0.23117E-01   -0.27321E-01 15128   0.572E+00    0.111E+00
DAV:   4    -0.148505158216E+03   -0.20440E-02   -0.18035E-02 15120   0.143E+00    0.126E+00
DAV:   5    -0.148506243060E+03   -0.10848E-02   -0.13642E-03 15128   0.672E-01    0.917E-01
DAV:   6    -0.148507454098E+03   -0.12110E-02   -0.17335E-02 13608   0.398E+00    0.127E+00
DAV:   7    -0.148507422330E+03    0.31768E-04   -0.19743E-03 14712   0.775E-01    0.801E-01
DAV:   8    -0.148507410376E+03    0.11954E-04   -0.12456E-04 13920   0.151E-01    0.731E-01
DAV:   9    -0.148507420334E+03   -0.99576E-05   -0.63242E-06  7720   0.522E-02    0.762E-01
DAV:  10    -0.148507199412E+03    0.22092E-03   -0.18719E-03 13832   0.110E+00    0.234E-01
DAV:  11    -0.148507189070E+03    0.10341E-04   -0.16793E-04 13552   0.184E-01    0.168E-01
DAV:  12    -0.148507194262E+03   -0.51920E-05   -0.13208E-05  7344   0.557E-02    0.141E-01
DAV:  13    -0.148507211961E+03   -0.17699E-04   -0.15462E-04 12648   0.312E-01    0.671E-02
DAV:  14    -0.148507182565E+03    0.29396E-04   -0.17028E-05  8752   0.147E-01    0.230E-02
DAV:  15    -0.148507180963E+03    0.16021E-05   -0.16408E-05  9056   0.501E-02
   1 F= -.14850718E+03 E0= -.14850718E+03  d E =-.158813E-16
